# Phonons of SiO2 in DFT: Si3SnGeO9

Calculated with VASP (r²SCAN+rVV10) and phonopy.

## The displacements

| Run | Atom | Displacement (Å) | Energy above the undisplaced cell (meV) | Restoring force over displacement (eV/Å²) | Electronic steps |
| --- | --- | --- | --- | --- | --- |
| 1 | O 1 | −0.0100 −0.0173 0.0000 | 13.21 | 43.566 | 9 |
| 2 | O 1 | −0.0200 0.0000 0.0000 | 7.86 | 16.347 | 9 |
| 3 | O 1 | 0.0000 0.0000 −0.0200 | 9.98 | 25.934 | 9 |
| 4 | Si 49 | −0.0100 −0.0173 0.0000 | 14.23 | 48.068 | 9 |
| 5 | Si 49 | 0.0000 0.0000 −0.0200 | 14.46 | 49.475 | 9 |
| 6 | O 1 | 0.0100 0.0173 0.0000 | 12.87 | 41.267 | 9 |
| 7 | O 1 | 0.0200 0.0000 0.0000 | 7.73 | 15.915 | 9 |
| 8 | O 1 | 0.0000 0.0000 0.0200 | 9.71 | 26.949 | 9 |
| 9 | Si 49 | 0.0100 0.0173 0.0000 | 14.61 | 50.502 | 9 |
| 10 | Si 49 | 0.0000 0.0000 0.0200 | 14.46 | 49.471 | 9 |

## The run that the report quotes

```
DAV:   3    -0.704708872245E+03    0.95317E-02   -0.36322E-01   792   0.141E+00    0.207E+00
DAV:   4    -0.704690153639E+03    0.18719E-01   -0.64006E-02   800   0.904E-01    0.262E-01
DAV:   5    -0.704690178907E+03   -0.25268E-04   -0.42267E-03   800   0.223E-01    0.564E-02
DAV:   6    -0.704690224515E+03   -0.45608E-04   -0.12257E-04   800   0.398E-02    0.405E-02
DAV:   7    -0.704690254955E+03   -0.30440E-04   -0.37629E-05   792   0.227E-02    0.930E-03
DAV:   8    -0.704690260119E+03   -0.51643E-05   -0.23459E-06   464   0.939E-03    0.383E-03
DAV:   9    -0.704690258950E+03    0.11689E-05   -0.12115E-06   440   0.515E-03
   1 F= -.70469026E+03 E0= -.70469026E+03  d E =-.694344E-29
```

```
  FREE ENERGIE OF THE ION-ELECTRON SYSTEM (eV)
  ---------------------------------------------------
  free  energy   TOTEN  =      -704.69025895 eV

  energy  without entropy=     -704.69025895  energy(sigma->0) =     -704.69025895
 POSITION                                       TOTAL-FORCE (eV/Angst)
 -----------------------------------------------------------------------------------
    -11.04808     -7.25469     -5.67479         0.005281      0.002389      0.017458
     -6.18373     -7.25469     -5.67479         0.002691      0.001562      0.024648
     -3.75156     -3.04204     -5.67479         0.004802      0.005668      0.016852
     -8.61591     -3.04204     -5.67479         0.002613      0.002954      0.014154
    -11.04808     -7.25469     -0.30071         0.002147     -0.006486     -0.003066
     -6.18373     -7.25469     -0.30071         0.004660     -0.235067     -0.313224
     -3.75156     -3.04204     -0.30071        -0.006069     -0.011381      0.004088
     -8.61591     -3.04204     -0.30071         0.003987     -0.003638      0.000292
    -12.51495     -5.94058     -9.25751         0.030329      0.011680     -0.015868
     -7.65060     -5.94058     -9.25751         0.157328     -0.024180     -0.127761
     -5.21843     -1.72793     -9.25751         0.006779      0.002565     -0.009421
    -10.08277     -1.72793     -9.25751        -0.000035      0.001427     -0.005355
    -12.51495     -5.94058     -3.88343        -0.006000      0.002201      0.013991
     -7.65060     -5.94058     -3.88343        -0.004043      0.000357      0.016300
     -5.21843     -1.72793     -3.88343        -0.002652      0.000650      0.011102
    -10.08277     -1.72793     -3.88343        -0.005079      0.002788      0.012217
    -12.91957     -7.86798     -7.46615         0.018419     -0.015824      0.021191
     -8.05522     -7.86798     -7.46615        -0.006996     -0.014293      0.017543
     -5.62305     -3.65533     -7.46615        -0.002001      0.012493      0.004132
    -10.48740     -3.65533     -7.46615        -0.003801      0.001501      0.002857
    -12.91957     -7.86798     -2.09207        -0.008510      0.001646      0.004602
     -8.05522     -7.86798     -2.09207         0.016104     -0.000465      0.025392
     -5.62305     -3.65533     -2.09207         0.000538     -0.012612      0.015126
    -10.48740     -3.65533     -2.09207        -0.002299      0.000284      0.004604
     -5.21843     -6.69737     -8.65609        -0.177733      0.103144     -0.301993
    -10.08277     -6.69737     -8.65609        -0.014229     -0.004969     -0.007607
     -7.65060     -2.48472     -8.65609        -0.002189      0.000059     -0.011440
     -2.78625     -2.48472     -8.65609        -0.005628     -0.000243     -0.014766
     -5.21843     -6.69737     -3.28201         0.001487     -0.003736      0.012766
    -10.08277     -6.69737     -3.28201         0.006317     -0.003940      0.004995
     -7.65060     -2.48472     -3.28201         0.002711     -0.004464      0.002247
     -2.78625     -2.48472     -3.28201         0.003591     -0.001920      0.005553
     -3.75156     -5.38325     -6.86473         0.012209      0.016312      0.018206
     -8.61591     -5.38325     -6.86473        -0.005771      0.008810      0.008024
     -6.18374     -1.17061     -6.86473         0.003837     -0.000112     -0.002667
     -1.31939     -1.17061     -6.86473         0.001954     -0.006073     -0.002554
     -3.75156     -5.38325     -1.49065        -0.011033      0.002972      0.010014
     -8.61591     -5.38325     -1.49065         0.014888     -0.006088     -0.003269
     -6.18374     -1.17061     -1.49065         0.004229     -0.002029     -0.004558
     -1.31939     -1.17061     -1.49065         0.000303      0.025628      0.013531
     -5.62305     -4.76997    -10.44745         0.055852      0.156815     -0.137353
    -10.48740     -4.76997    -10.44745         0.001914      0.007986     -0.020605
     -8.05522     -0.55732    -10.44745        -0.002482      0.002555     -0.016419
     -3.19088     -0.55732    -10.44745         0.021595      0.023926     -0.026957
     -5.62305     -4.76997     -5.07337        -0.005384     -0.000418      0.005217
    -10.48740     -4.76997     -5.07337        -0.004524      0.000672      0.000101
     -8.05522     -0.55732     -5.07337        -0.003817     -0.002519      0.001145
     -3.19088     -0.55732     -5.07337        -0.004813     -0.002884      0.002995
     -6.16883     -6.16587     -9.87248        -0.038423     -0.000547      0.989502
    -11.03317     -6.16587     -9.85248        -0.003811     -0.002558      0.027727
     -8.60100     -1.95322     -9.85248         0.002003     -0.001557      0.017129
     -3.73665     -1.95322     -9.85248        -0.001790     -0.006146      0.027611
     -6.16883     -6.16587     -4.47840         0.001665     -0.001737     -0.032400
    -11.03317     -6.16587     -4.47840         0.001853     -0.001987     -0.017723
     -8.60100     -1.95322     -4.47840         0.004053     -0.000391     -0.014033
     -3.73665     -1.95322     -4.47840         0.001591     -0.001481     -0.017658
     -4.68756     -4.21265     -6.26976        -0.000316     -0.017862     -0.024359
     -9.55190     -4.21265     -6.26976         0.004020     -0.009299     -0.011787
     -7.11973      0.00000     -6.26976        -0.009764      0.007411     -0.018526
     -2.25538      0.00000     -6.26976        -0.000692      0.014342     -0.024397
     -4.68756     -4.21265     -0.89568         0.036369      0.047342     -0.041365
     -9.55190     -4.21265     -0.89568        -0.012488      0.004401      0.017289
     -7.11973      0.00000     -0.89568         0.002549      0.001782      0.011554
     -2.25538      0.00000     -0.89568        -0.056834     -0.083206     -0.041701
     -3.73665     -6.47208     -8.06112        -0.097312     -0.004214     -0.041553
     -8.60100     -6.47208     -8.06112         0.060650      0.011731     -0.041936
     -6.16883     -2.25943     -8.06112        -0.000385     -0.009022      0.017068
     -1.30448     -2.25943     -8.06112         0.004984      0.005126      0.011506
     -3.73665     -6.47208     -2.68704         0.014453     -0.003966     -0.024262
     -8.60100     -6.47208     -2.68704        -0.013618      0.012425     -0.024320
     -6.16883     -2.25943     -2.68704        -0.003912      0.011983     -0.011541
     -1.30448     -2.25943     -2.68704         0.003679     -0.008272     -0.018285
 -----------------------------------------------------------------------------------
    total drift:                               -0.000200     -0.000404      0.000376
```

## Frequencies at the wave vectors that the supercell holds, in THz

(0.000, 0.000, 0.500): 1.74 4.10 4.10 5.23 5.67 5.67 6.23 8.23 8.23 11.99 12.45 12.91 12.91 13.95 13.95 17.46 17.46 23.52 23.74 24.00 24.00 31.81 32.39 32.39 33.38 36.40 36.40

(0.000, 0.500, 0.000): 2.16 4.14 4.35 4.48 5.29 7.15 8.19 9.19 9.75 10.57 10.98 12.65 12.97 13.29 14.42 15.57 19.57 21.68 23.97 24.51 24.70 31.91 32.39 32.49 34.50 35.25 35.87

(0.500, 0.500, 0.500): 2.16 2.26 3.86 5.53 5.81 7.46 8.80 8.89 9.98 10.60 10.77 12.35 12.63 13.27 13.86 16.10 18.59 21.71 24.13 24.32 25.70 32.11 32.18 32.23 34.70 35.07 35.28

Further known sources of error: the phonons' missing dipole–dipole term; the form of the fit or interpolation.
